# A search for the first reaction for F2-1: YScAl16Hg2O28

Its self-consistent runs, the preliminary ones and those for corrections included. Energies and band edges depend on the cutoff and k-points, and different programs and functionals share no zero
| Program | Functional | Cutoff (eV) | Cell | Å³/atom | k-points | Energy (eV) | Pressure (GPa) | Largest force (eV/Å) |
| --- | --- | --- | --- | --- | --- | --- | --- | --- |
| VASP | r2scan+rvv10 (spin) | 500 | Al4O6 | 8.514 | 13 | −95.09788 |  | 0.0292 |
| VASP | r2scan+rvv10 | 600 | Al4O6 | 8.441 | 10 | −95.10422 | 0.030 | 0.0027 |
| VASP | r2scan+rvv10 | 600 | Al4O6 | 8.441 | 32 | −95.10554 | 0.064 | 0.0028 |
| VASP | r2scan+rvv10 (spin) | 500 | Hg4O4 | 16.745 | 16 | −221.33204 |  | 0.0650 |
| VASP | r2scan+rvv10 | 600 | Hg4O4 | 16.084 | 10 | −221.40338 | 0.040 | 0.0021 |
| VASP | r2scan+rvv10 | 600 | Hg4O4 | 16.084 | 36 | −221.39152 | 0.082 | 0.0040 |
| VASP | r2scan+rvv10 (spin) | 500 | Sc6Al2O12 | 11.014 | 6 | −239.67618 |  | 0.1189 |
| VASP | r2scan+rvv10 | 600 | Sc6Al2O12 | 10.898 | 6 | −239.73476 | 0.063 | 0.0097 |
| VASP | r2scan+rvv10 | 600 | Sc6Al2O12 | 10.898 | 20 | −239.73561 | 0.031 | 0.0108 |
| VASP | r2scan+rvv10 (spin) | 500 | Y12Al20O48 | 10.815 | 3 | −942.41381 |  | 0.0539 |
| VASP | r2scan+rvv10 | 600 | Y12Al20O48 | 10.757 | 3 | −942.42370 | 0.024 | 0.0019 |
| VASP | r2scan+rvv10 | 600 | Y12Al20O48 | 10.757 | 4 | −942.42467 | 0.025 | 0.0017 |
| VASP | r2scan+rvv10 (spin) | 500 | Hg4O8 | 14.548 | 12 | −241.00496 |  | 0.1897 |
| VASP | r2scan+rvv10 | 600 | Hg4O8 | 14.610 | 12 | −241.08806 | 0.070 | 0.0228 |
| VASP | r2scan+rvv10 | 600 | Hg4O8 | 14.610 | 35 | −241.08884 | 0.093 | 0.0226 |
| VASP | r2scan+rvv10 | 600 | Hg4O8 | 14.610 | 30 | −241.08885 | 0.093 | 0.0227 |
| VASP | r2scan+rvv10 (spin) | 500 | Y2O4 | 12.825 | 21 | −82.95948 |  | 0.0822 |
| VASP | r2scan+rvv10 | 600 | Y2O4 | 12.768 | 17 | −82.96892 | −0.028 | 0.0014 |
| VASP | r2scan+rvv10 | 600 | Y2O4 | 12.768 | 78 | −82.96903 | −0.033 | 0.0016 |
